# The study of self-trapping for S1: Ag4B2OF8

Its other runs
| Program | Run | Functional | Cutoff or basis | Atoms | k-mesh | Energy (eV) | Levels round the gap (eV) |
| --- | --- | --- | --- | --- | --- | --- | --- |
| VASP | supercell | pbesol | 420 eV | 120 | one point | −600.63602 | 2.473 2.474 3.893 4.645 |
| VASP | supercell | r2scan+rvv10 | 420 eV | 120 | one point | −1259.69099 | 2.224 2.292 4.059 4.831 |
| VASP | neutral supercell distorted for a carrier | pbesol | 420 eV | 120 | one point | −600.44673 | 2.603 2.772 3.960 4.653 |
| VASP | neutral supercell distorted for a carrier | pbesol | 420 eV | 120 | one point | −600.44998 | 2.632 2.759 3.966 4.671 |
| VASP | neutral supercell distorted for a carrier | pbesol | 420 eV | 120 | one point | −600.44903 | 2.634 2.759 3.965 4.667 |
| VASP | neutral supercell distorted for a carrier | pbesol | 420 eV | 120 | one point | −600.43623 | 2.602 2.788 3.956 4.656 |
| VASP | neutral supercell distorted for a carrier | pbesol | 420 eV | 120 | one point | −600.46620 | 2.599 2.761 3.961 4.665 |
| VASP | neutral supercell distorted for a carrier | pbesol | 420 eV | 120 | one point | −600.38741 | 2.627 2.637 3.974 4.672 |
| VASP | neutral supercell distorted for a carrier | pbesol | 420 eV | 120 | one point | −600.46610 | 2.595 2.756 3.957 4.653 |
| VASP | neutral supercell distorted for a carrier | r2scan+rvv10 | 420 eV | 120 | one point | −1259.46252 | 2.408 2.644 4.127 4.826 |
| VASP | supercell | pbesol | 420 eV | 120 | one point | −600.63418 | 2.470 2.471 3.891 4.643 |
| VASP | neutral supercell distorted for a carrier | pbesol | 420 eV | 120 | one point | −600.51469 | 2.640 2.677 3.967 4.675 |
| VASP | neutral supercell distorted for a carrier | pbesol | 420 eV | 120 | one point | −600.52310 | 2.624 2.672 3.967 4.677 |
| VASP | neutral supercell distorted for a carrier | pbesol | 420 eV | 120 | one point | −600.48415 | 2.630 2.721 3.966 4.670 |
| VASP | neutral supercell distorted for a carrier | r2scan+rvv10 | 420 eV | 120 | one point | −1259.43674 | 2.489 2.640 4.133 4.827 |
